# More states and competing phases in DFT: K3Na7Li8Si6O3F36

DFT here is VASP in r²SCAN+rVV10.

SiO2, as DFT relaxed it:
P3221; a 4.863, b 4.863, c 5.373, α 90.0, β 90.0, γ 120.0
Si 3a 0.000 0.464 0.333
O 6c 0.132 0.722 0.556
Si has 4 O at 1.61–1.62 Å.

The relaxation of SiO2 on the coarser k-mesh, printed by the script:
step  energy/eV  volume/Å³  force/(eV/Å)  pressure/GPa  cycles
   1  -88.07695    113.867        0.0463        -0.839       9
   2  -88.09082    111.604        0.0394        -0.393      10
   3  -88.09409    109.808         0.026        -0.094      11
   4  -88.09419    110.044        0.0043         0.047      11

VASP's OSZICAR for SiO2, on the final 6×6×4 k-mesh:
       N       E                     dE             d eps       ncg     rms          rms(c)
DAV:   1    -0.881261373194E+02   -0.88126E+02   -0.13329E+00  2960   0.824E+00    0.309E+00
DAV:   2    -0.880983415840E+02    0.27796E-01   -0.99596E-02  3472   0.250E+00    0.250E+00
DAV:   3    -0.880947841023E+02    0.35575E-02   -0.27158E-02  3616   0.875E-01    0.635E-01
DAV:   4    -0.880943534853E+02    0.43062E-03   -0.31748E-03  3808   0.584E-01    0.208E-01
DAV:   5    -0.880942916374E+02    0.61848E-04   -0.31457E-04  3312   0.106E-01    0.732E-02
DAV:   6    -0.880943039136E+02   -0.12276E-04   -0.28413E-05  3408   0.326E-02    0.492E-02
DAV:   7    -0.880943063316E+02   -0.24180E-05   -0.53708E-06  2640   0.245E-02
   1 F= -.88094306E+02 E0= -.88094306E+02  d E =-.463341E-27

K2SiF6, as DFT relaxed it:
Fm-3m; a 7.918, b 7.918, c 7.918, α 90.0, β 90.0, γ 90.0
K 8c 0.250 0.250 0.750
Si 4a 0.000 0.000 0.000
F 24e 0.000 0.000 0.786
K has 12 F at 2.81 Å; Si has 6 F at 1.70 Å.

The relaxation of K2SiF6 on the coarser k-mesh, printed by the script:
step  energy/eV  volume/Å³  force/(eV/Å)  pressure/GPa  cycles
   1  -72.89575    129.917        0.0582        -0.801       9
   2  -72.90802    127.336         0.065        -0.195       9
   3  -72.91222    125.287        0.0068        -0.068      11
   4  -72.91257    124.605        0.0014         -0.02      10
   5  -72.91172    124.097        0.0009         0.052      10

VASP's OSZICAR for K2SiF6, on the final 5×5×5 k-mesh:
       N       E                     dE             d eps       ncg     rms          rms(c)
DAV:   1    -0.729292234379E+02   -0.72929E+02   -0.16201E+00  1376   0.144E+01    0.176E+00
DAV:   2    -0.729138767528E+02    0.15347E-01   -0.55493E-02  1520   0.207E+00    0.154E+00
DAV:   3    -0.729118302336E+02    0.20465E-02   -0.19546E-02  1504   0.790E-01    0.545E-01
DAV:   4    -0.729117972332E+02    0.33000E-04   -0.18901E-03  1600   0.508E-01    0.143E-01
DAV:   5    -0.729117889870E+02    0.82462E-05   -0.18933E-04  1584   0.878E-02    0.550E-02
DAV:   6    -0.729117976089E+02   -0.86219E-05   -0.44862E-05  1456   0.608E-02    0.263E-02
DAV:   7    -0.729117952864E+02    0.23225E-05   -0.43413E-06  1024   0.303E-02
   1 F= -.72911795E+02 E0= -.72911795E+02  d E =-.755632E-21

Si, as DFT relaxed it:
Fd-3m (origin choice 1); a 5.431, b 5.431, c 5.431, α 90.0, β 90.0, γ 90.0
Si 8a 0.250 0.250 0.250
Si has 4 neighbours at 2.35 Å.

The relaxation of Si on the coarser k-mesh, printed by the script:
step  energy/eV  volume/Å³  force/(eV/Å)  pressure/GPa  cycles
   1  -17.39534      40.33             0        -0.631       6
   2  -17.39587     40.047             0         0.058       9

VASP's OSZICAR for Si, on the final 11×11×11 k-mesh:
       N       E                     dE             d eps       ncg     rms          rms(c)
DAV:   1    -0.174033457914E+02   -0.17403E+02   -0.31831E-01  3840   0.149E+00    0.244E+00
DAV:   2    -0.174041283058E+02   -0.78251E-03   -0.33758E-03  5040   0.170E-01    0.167E+00
DAV:   3    -0.174040156921E+02    0.11261E-03   -0.13377E-04  3920   0.362E-02    0.394E-01
DAV:   4    -0.174040644098E+02   -0.48718E-04   -0.42120E-06  4784   0.664E-03    0.223E-02
DAV:   5    -0.174040669859E+02   -0.25760E-05   -0.59584E-07  4464   0.213E-03    0.268E-03
DAV:   6    -0.174040669708E+02    0.15058E-07   -0.26369E-08  3376   0.498E-04
   1 F= -.17404067E+02 E0= -.17404067E+02  d E =-.169511E-09
